# Excerpts of the magnetic runs: Ce2Zn3Te4F6 (part 1 of 3)

The nominal charges in Ce2Zn3Te4F6 are Ce +4, Zn +2, Te -2 and F -1.

Starting structure, polymorph S4, from a relaxation in r²SCAN+rVV10 that didn't meet its tolerances
atoms  volume (Å³ an atom)
60     21.649

Our DFT code, linear response in r²SCAN+U, polymorph S4, in a first state, with U in = Ce 4.0 eV, cell repeated 1×1×1
Crystal: 60 atoms, lattice volume = 1298.944 Å³
Ce (atom 52 and its equivalents): n₀ = 1.1258, χ₀ = -0.0268 eV⁻¹, χ = -0.0245 eV⁻¹, U = 3.493 eV
Ce (atom 53 and its equivalents): n₀ = 1.1313, χ₀ = -0.0279 eV⁻¹, χ = -0.0254 eV⁻¹, U = 3.588 eV
Ce (atom 54 and its equivalents): n₀ = 1.1316, χ₀ = -0.0276 eV⁻¹, χ = -0.0251 eV⁻¹, U = 3.602 eV
Ce (atom 55 and its equivalents): n₀ = 1.1318, χ₀ = -0.0277 eV⁻¹, χ = -0.0252 eV⁻¹, U = 3.589 eV
Ce (atom 56 and its equivalents): n₀ = 1.1308, χ₀ = -0.0277 eV⁻¹, χ = -0.0252 eV⁻¹, U = 3.578 eV
Ce (atom 57 and its equivalents): n₀ = 1.1327, χ₀ = -0.0271 eV⁻¹, χ = -0.0247 eV⁻¹, U = 3.604 eV
Ce (atom 58 and its equivalents): n₀ = 1.1300, χ₀ = -0.0277 eV⁻¹, χ = -0.0252 eV⁻¹, U = 3.599 eV
Ce (atom 59 and its equivalents): n₀ = 1.1329, χ₀ = -0.0274 eV⁻¹, χ = -0.0249 eV⁻¹, U = 3.606 eV

Our DFT code, linear response in r²SCAN+U, polymorph S4, in the lowest state of the search below, with U in = Ce 3.58 eV, cell repeated 1×1×1
Crystal: 60 atoms, lattice volume = 1298.944 Å³
Ce (atom 52 and its equivalents): n₀ = 1.1309, χ₀ = -0.0286 eV⁻¹, χ = -0.0260 eV⁻¹, U = 3.592 eV
Ce (atom 53 and its equivalents): n₀ = 1.1365, χ₀ = -0.0298 eV⁻¹, χ = -0.0268 eV⁻¹, U = 3.684 eV
Ce (atom 54 and its equivalents): n₀ = 1.1368, χ₀ = -0.0293 eV⁻¹, χ = -0.0265 eV⁻¹, U = 3.697 eV
Ce (atom 55 and its equivalents): n₀ = 1.1383, χ₀ = -0.0298 eV⁻¹, χ = -0.0268 eV⁻¹, U = 3.695 eV
Ce (atom 56 and its equivalents): n₀ = 1.1360, χ₀ = -0.0295 eV⁻¹, χ = -0.0267 eV⁻¹, U = 3.671 eV
Ce (atom 57 and its equivalents): n₀ = 1.1378, χ₀ = -0.0288 eV⁻¹, χ = -0.0260 eV⁻¹, U = 3.694 eV
Ce (atom 58 and its equivalents): n₀ = 1.1352, χ₀ = -0.0295 eV⁻¹, χ = -0.0266 eV⁻¹, U = 3.696 eV
Ce (atom 59 and its equivalents): n₀ = 1.1383, χ₀ = -0.0292 eV⁻¹, χ = -0.0263 eV⁻¹, U = 3.700 eV

U by element, polymorph S4. The U used comes from the state before the last search, as the mean over that element's sites, and the last column is how far it moves when recalculated in that search's lowest state
element  U used (eV)  from             change (eV)
Ce       3.58         linear response  0.1

The primitive cell to which the supercells and wavevectors below refer, and its spins, polymorph S4
a =   7.3267   0.0155   0.0051  (Å; length 7.327)
b =   0.1463  13.1910  -0.0501  (Å; length 13.192)
c =   0.0765   5.8290  13.5733  (Å; length 14.772)
element  fractional position   moment (μB)
Ce       0.0856 0.0181 0.6849  +0.95
Ce       0.5897 0.0200 0.8088  +0.94
Ce       0.5902 0.9909 0.0661  +0.94
Ce       0.0885 0.9816 0.4457  +0.93
Ce       0.0909 0.9759 0.1991  +0.94
Ce       0.5884 0.9577 0.3303  +0.95
Ce       0.5878 0.0116 0.5626  +0.94
Ce       0.0895 0.0163 0.9396  +0.94

Collinear spin orders in r²SCAN+U, polymorph S4, with the occupation matrices held (which in tests changed such energies by up to about a third): the lowest 14 of 29, each against parallel spins in its own supercell (rows of the matrix on the primitive cell)
supercell    spins             above parallel (meV a primitive cell)  gap (eV)
100/010/001  uudduudd          -1.382                                 0.87
100/010/001  udududud          -1.379                                 0.87
100/020/001  duududduudduduud  -1.378                                 0.87
200/010/001  dduudduuuudduudd  -1.296                                 0.87
200/010/001  dudududuuduuudud  -1.214                                 0.87
101/010/002  ddduduuduuududdu  -1.211                                 0.87
100/010/002  uddduuddduuuuduu  -1.204                                 0.87
100/010/002  ddduduuduuududdu  -1.168                                 0.87
101/010/002  duududuuuddddudd  -1.142                                 0.87
100/011/002  ddudududuudududd  -1.093                                 0.87
100/011/002  ddddduuuuuududdd  -0.923                                 0.87
100/010/001  udddduuu          -0.916                                 0.87
100/010/001  uuuddduu          -0.903                                 0.87
100/010/001  ududdudu          -0.899                                 0.87

The order that is called the lowest from here on, polymorph S4
uudduudd in 100/010/001


Our DFT code, HSE06, polymorph S4, the lowest order, run in supercell 100/010/001
Crystal: 60 atoms, lattice volume = 1313.930 Å³
Magnetization: 0.0000 μB (332.0000 up, 332.0000 down)
Absolute magnetization: 8.3388 μB (∫|ρ↑−ρ↓|, with the PAW one-centre terms)
E sigma→0 (E₀):  -223680.172834 eV

Our DFT code, HSE06, polymorph S4, a rival (udududud in 100/010/001), run in supercell 100/010/001
Crystal: 60 atoms, lattice volume = 1313.930 Å³
Magnetization: 0.0000 μB (332.0000 up, 332.0000 down)
Absolute magnetization: 8.3386 μB (∫|ρ↑−ρ↓|, with the PAW one-centre terms)
E sigma→0 (E₀):  -223680.172814 eV

That rival above the lowest order, polymorph S4. It is the closest among the orders that fit one supercell with the lowest, kept their moments before the hybrid and differ from it in the fitted pairs' alignments. The hybrid's difference is rounded to a hundredth of a meV
functional  meV a primitive cell
r²SCAN+U    0.004
HSE06       0.020



Our DFT code, the lowest of the runs with spin–orbit coupling, polymorph S4. Fully relativistic potentials give this energy a zero of its own.
  R²SCAN+U gives a shell that isn't half full too little orbital moment, in an f shell by several times, so its orbital and total
  moments here are unreliable
Magnetization: |M| = 5.9437 μB,  M = (+5.9437, -0.0003, -0.0000) μB
E sigma→0 (E₀):  -223725.159343 eV
Magnetization: |M| = 5.9437 μB,  M = (+5.9437, -0.0004, -0.0000) μB
E sigma→0 (E₀):  -223725.159345 eV
--- Hubbard shell moments (per corrected site; Tr N in electrons; μ in μ_B) ---
  shell 0 (Ce): Tr N=1.1278  μ_S=(+0.9898, -0.0001, -0.0001)  μ_L=(-0.2025, +0.0038, +0.0055)  μ=(+0.7873, +0.0038, +0.0054)
  shell 1 (Ce): Tr N=1.1332  μ_S=(+0.9906, +0.0000, +0.0000)  μ_L=(-0.1939, +0.0003, +0.0006)  μ=(+0.7967, +0.0003, +0.0006)
  shell 2 (Ce): Tr N=1.1342  μ_S=(+0.9907, +0.0002, -0.0001)  μ_L=(-0.1980, -0.0024, +0.0049)  μ=(+0.7927, -0.0022, +0.0048)
  shell 3 (Ce): Tr N=1.1343  μ_S=(+0.9908, -0.0001, +0.0000)  μ_L=(-0.1965, +0.0042, +0.0001)  μ=(+0.7943, +0.0041, +0.0001)
  shell 4 (Ce): Tr N=1.1338  μ_S=(+0.9907, +0.0000, -0.0000)  μ_L=(-0.1928, -0.0002, -0.0001)  μ=(+0.7979, -0.0001, -0.0001)
  (the other shells' lines are left out)

Our DFT code, high-frequency dielectric response in HSE06, polymorph S4
The run gave no tensor, so it sets no share of exact exchange, and the final method is HSE06+D4.


The lowest order's own cell after that relaxation, and its moments over 0.3 μB, polymorph S4
a =   7.2842   0.0104   0.0000  (Å; length 7.284)
b =   0.1366  13.1157  -0.0617  (Å; length 13.117)
c =   0.0627   5.7836  13.4917  (Å; length 14.679)
element  fractional position   moment (μB)
Ce       0.0863 0.0174 0.6850  +0.95
Ce       0.5906 0.0187 0.8096  +0.94
Ce       0.5914 0.9905 0.0665  -0.93
Ce       0.0895 0.9821 0.4456  -0.93
Ce       0.0920 0.9773 0.1985  +0.93
Ce       0.5900 0.9591 0.3299  +0.94
Ce       0.5880 0.0114 0.5630  -0.93
Ce       0.0908 0.0160 0.9396  -0.94

Our DFT code, HSE06+D4, polymorph S4: the lowest order once more, with slower mixing and whole bands filled, since none of the final hybrid runs ended in it. It is on the structure that r²SCAN+U+D4 relaxed, at 500 eV and on a 2×1×1 k-mesh
Crystal: 60 atoms, lattice volume = 1313.929 Å³
Magnetization: 0.0000 μB (332.0000 up, 332.0000 down)
Absolute magnetization: 8.3389 μB (∫|ρ↑−ρ↓|, with the PAW one-centre terms)
E sigma→0 (E₀):  -223694.208032 eV
gap on that mesh (eV): 1.792
element  moment in r²SCAN+U (μB)  in HSE06 (μB)
Ce       +0.95                    +0.95
Ce       +0.94                    +0.94
Ce       -0.94                    -0.94
Ce       -0.93                    -0.93
Ce       +0.94                    +0.94
Ce       +0.95                    +0.95
Ce       -0.94                    -0.94
Ce       -0.94                    -0.94

Starting structure, polymorph S2, from a relaxation in r²SCAN+rVV10 that didn't meet its tolerances
atoms  volume (Å³ an atom)
60     21.690

Our DFT code, linear response in r²SCAN+U, polymorph S2, in a first state, with U in = Ce 4.0 eV, cell repeated 1×1×1
Crystal: 60 atoms, lattice volume = 1301.401 Å³
Ce (atom 52 and its equivalents): n₀ = 1.1231, χ₀ = -0.0259 eV⁻¹, χ = -0.0237 eV⁻¹, U = 3.487 eV
Ce (atom 53 and its equivalents): n₀ = 1.1299, χ₀ = -0.0278 eV⁻¹, χ = -0.0253 eV⁻¹, U = 3.572 eV
Ce (atom 54 and its equivalents): n₀ = 1.1306, χ₀ = -0.0276 eV⁻¹, χ = -0.0251 eV⁻¹, U = 3.610 eV
Ce (atom 55 and its equivalents): n₀ = 1.1299, χ₀ = -0.0280 eV⁻¹, χ = -0.0254 eV⁻¹, U = 3.613 eV
Ce (atom 56 and its equivalents): n₀ = 1.1278, χ₀ = -0.0273 eV⁻¹, χ = -0.0249 eV⁻¹, U = 3.550 eV
Ce (atom 57 and its equivalents): n₀ = 1.1313, χ₀ = -0.0272 eV⁻¹, χ = -0.0248 eV⁻¹, U = 3.613 eV
Ce (atom 58 and its equivalents): n₀ = 1.1279, χ₀ = -0.0271 eV⁻¹, χ = -0.0247 eV⁻¹, U = 3.571 eV
Ce (atom 59 and its equivalents): n₀ = 1.1352, χ₀ = -0.0279 eV⁻¹, χ = -0.0253 eV⁻¹, U = 3.652 eV

Our DFT code, linear response in r²SCAN+U, polymorph S2, in the lowest state of the search below, with U in = Ce 3.58 eV, cell repeated 1×1×1
Crystal: 60 atoms, lattice volume = 1301.401 Å³
Ce (atom 52 and its equivalents): n₀ = 1.1326, χ₀ = -0.0283 eV⁻¹, χ = -0.0257 eV⁻¹, U = 3.642 eV
Ce (atom 53 and its equivalents): n₀ = 1.1359, χ₀ = -0.0298 eV⁻¹, χ = -0.0268 eV⁻¹, U = 3.673 eV
Ce (atom 54 and its equivalents): n₀ = 1.1358, χ₀ = -0.0294 eV⁻¹, χ = -0.0265 eV⁻¹, U = 3.707 eV
Ce (atom 55 and its equivalents): n₀ = 1.1352, χ₀ = -0.0298 eV⁻¹, χ = -0.0269 eV⁻¹, U = 3.708 eV
Ce (atom 56 and its equivalents): n₀ = 1.1329, χ₀ = -0.0291 eV⁻¹, χ = -0.0263 eV⁻¹, U = 3.646 eV
Ce (atom 57 and its equivalents): n₀ = 1.1365, χ₀ = -0.0289 eV⁻¹, χ = -0.0261 eV⁻¹, U = 3.703 eV
Ce (atom 58 and its equivalents): n₀ = 1.1331, χ₀ = -0.0289 eV⁻¹, χ = -0.0261 eV⁻¹, U = 3.666 eV
Ce (atom 59 and its equivalents): n₀ = 1.1405, χ₀ = -0.0296 eV⁻¹, χ = -0.0266 eV⁻¹, U = 3.745 eV

U by element, polymorph S2. The U used comes from the state before the last search, as the mean over that element's sites, and the last column is how far it moves when recalculated in that search's lowest state
element  U used (eV)  from             change (eV)
Ce       3.58         linear response  0.11

Occupation-matrix control in r²SCAN+U, polymorph S2, Ce with 1 electrons: 10 of 11 starts converged (its two orbital bases give 11 distinct high-spin fillings), and the lowest 10 are listed.
  
start                above lowest (eV an ion)  gap (eV)  moments (μB)
↑ xyz, ↓ none        0.0000                    1.60      Ce |m| 0.93 to 0.95
↑ y(z2-x2), ↓ none   0.0000                    1.60      Ce |m| 0.93 to 0.95
↑ x(y2-z2), ↓ none   0.0008                    1.60      Ce |m| 0.93 to 0.95
↑ xz2, ↓ none        0.0008                    1.60      Ce |m| 0.93 to 0.95
↑ yz2, ↓ none        0.0013                    1.60      Ce |m| 0.93 to 0.95
↑ z3, ↓ none         0.0021                    1.60      Ce |m| 0.93 to 0.95
↑ x(x2-3y2), ↓ none  0.0035                    1.60      Ce |m| 0.93 to 0.95
↑ y(3x2-y2), ↓ none  0.0071                    1.60      Ce |m| 0.93 to 0.95
↑ z(x2-y2), ↓ none   0.0151                    1.60      Ce |m| 0.93 to 0.95
↑ y3, ↓ none         0.0172                    1.60      Ce |m| 0.93 to 0.95

The routes to the ground state at that U, polymorph S2. Each is named for its start, which the run is free to leave. The fillings tried have the nominal charge's count of electrons, or one within an electron of it. Where none of them beat the state that the search began with, an element's lowest filling is that state's
route                          E (eV)         gap (eV)  moments (μB)
lowest of all                  -224052.01897  1.598     Ce +0.95,+0.94,+0.93,+0.93,+0.94,+0.94,+0.94,+0.94
each element's lowest filling  -224052.01895  1.598     Ce +0.95,+0.94,+0.93,+0.93,+0.94,+0.94,+0.94,+0.94
Our code's search              -224051.95423  1.599     Ce +0.95,-0.94,+0.93,-0.93,+0.94,-0.94,+0.94,-0.94
U-ramping                      not converged            none

Unlike fillings after relaxation of the cell and atoms in r²SCAN+U+D4, polymorph S2. The spin orders are calculated on filling 1
state      atoms  volume (Å³ an atom)  space group  E (eV)         gap (eV)  moments (μB)
filling 1  60     21.89                P1           -224057.40897  1.598     Ce +0.95,+0.94,+0.94,+0.93,+0.94,+0.95,+0.94,+0.94
filling 2  60     21.895               P1           -224057.38885  1.591     Ce +0.95,+0.94,+0.94,+0.93,+0.94,+0.95,+0.94,+0.94

The primitive cell to which the supercells and wavevectors below refer, and its spins, polymorph S2
a =   7.2492   0.0026   0.0014  (Å; length 7.249)
b =   0.0408  13.3007  -0.0321  (Å; length 13.301)
c =   0.0602   6.0517  13.6073  (Å; length 14.892)
element  fractional position   moment (μB)
Ce       0.0844 0.0250 0.6847  +0.95
Ce       0.5878 0.0348 0.8059  +0.94
Ce       0.5912 0.0077 0.0654  +0.94
Ce       0.0861 0.9715 0.4535  +0.93
Ce       0.0931 0.9751 0.2012  +0.94
Ce       0.5860 0.9490 0.3365  +0.94
Ce       0.5848 0.0050 0.5681  +0.94
Ce       0.0869 0.0427 0.9338  +0.94

Collinear spin orders in r²SCAN+U, polymorph S2, with the occupation matrices held (which in tests changed such energies by up to about a third): the lowest 14 of 33, each against parallel spins in its own supercell (rows of the matrix on the primitive cell)
supercell    spins             above parallel (meV a primitive cell)  gap (eV)
100/010/001  udududud          -0.869                                 1.52
200/010/001  dduudduuuudduudd  -0.848                                 1.54
100/020/001  dduuduuudududddu  -0.847                                 1.53
100/010/001  uudduudd          -0.822                                 1.52
100/010/002  dduuuduuuudddudd  -0.783                                 1.53
110/020/001  duduudduuduuduud  -0.684                                 1.54
100/010/002  ddduduuduuududdu  -0.663                                 1.53
100/010/002  uddduduuuuuududd  -0.639                                 1.53
100/010/001  uddddduu          -0.633                                 1.52
100/010/002  uddduuddduuuuduu  -0.630                                 1.53
100/010/001  uudddddd          -0.621                                 1.52
100/010/002  dddududuuuudddud  -0.597                                 1.53
100/010/002  dudduuduududddud  -0.567                                 1.53
100/010/001  udddduuu          -0.541                                 1.52

The order that is called the lowest from here on, polymorph S2
udududud in 100/010/001


Our DFT code, HSE06, polymorph S2, the lowest order, run in supercell 100/010/001
Crystal: 60 atoms, lattice volume = 1313.408 Å³
Magnetization: 0.0000 μB (332.0000 up, 332.0000 down)
Absolute magnetization: 8.3358 μB (∫|ρ↑−ρ↓|, with the PAW one-centre terms)
E sigma→0 (E₀):  -223680.366694 eV

Our DFT code, HSE06, polymorph S2, a rival (uudduudd in 100/010/001), run in supercell 100/010/001
Crystal: 60 atoms, lattice volume = 1313.408 Å³
Magnetization: 0.0000 μB (332.0000 up, 332.0000 down)
Absolute magnetization: 8.3367 μB (∫|ρ↑−ρ↓|, with the PAW one-centre terms)
E sigma→0 (E₀):  -223680.366600 eV

That rival above the lowest order, polymorph S2. It is the closest among the orders that fit one supercell with the lowest, kept their moments before the hybrid and differ from it in the fitted pairs' alignments. The hybrid's difference is rounded to a hundredth of a meV
functional  meV a primitive cell
r²SCAN+U    0.047
HSE06       0.090
other orders that lie below that rival in r²SCAN+U and weren't run in HSE06: 2, the nearest within 0.021 meV of the lowest

Classical Monte Carlo on the fitted couplings, without anisotropy, polymorph S2. Those that aren't determined keep the damped fit's own values. The order parameter m is the root of the spins' share in their strongest wavevector, and the other columns are the largest cell's. χ is from the net moment's mean square with nothing subtracted, so in a cell with a net moment it grows with the cell
T (K)   m, 384 spins  m, 1024 spins  m, 3456 spins  C (k_B a spin)  χ (μB/T a spin)  net moment / saturation  wavevector
0.0085  0.498         0.509          0.426          1.18            0.207            0.001                    0 0.167 0
0.0113  0.389         0.453          0.410          0.91            0.215            0.002                    0 0.333 0
0.015   0.411         0.372          0.286          1.03            0.17             0.002                    0.083 0.667 0
0.0199  0.373         0.344          0.298          1.05            0.165            0.002                    0 0.167 0

Peaks in that Monte Carlo, polymorph S2
spins  peak of m's variance (K)  maximum of smoothed C (K)  its height (k_B a spin)
384    0.01                      0.166                      1.02
1024   0.01                      0.134                      1.19
3456   0.01                      0.013                      1.19
peak of m's variance for 8 sets of couplings drawn from the fit's errors, each cooled through half as many temperatures, 384 spins (K): 0.02, 0.02, 0.02, 0.02, 0.01, 0.02, 0.04, 0.03
their standard deviation (K): 0.01
m at the lowest temperature (0.0085 K), from the smallest cell to the largest: 0.498, 0.509, 0.426
the largest cell's strongest wavevector at the 3 temperatures below the peak: 0 0.167 0 at 2; 0 0.333 0 at 1
its highest m there: 0.446, too low to establish an order with one wavevector

The lowest order after its own relaxation in r²SCAN+U+D4, polymorph S2
state         atoms  volume (Å³ an atom)  space group  E (eV)         gap (eV)  moments (μB)
lowest order  60     21.89                P1           -224057.41045  1.596     Ce +0.95,-0.94,+0.94,-0.93,+0.94,-0.95,+0.94,-0.94



Our DFT code, the lowest of the runs with spin–orbit coupling, polymorph S2. Fully relativistic potentials give this energy a zero of its own.
  R²SCAN+U gives a shell that isn't half full too little orbital moment, in an f shell by several times, so its orbital and total
  moments here are unreliable
Magnetization: |M| = 7.9242 μB,  M = (+5.6032, +5.6033, +0.0007) μB
E sigma→0 (E₀):  -223724.876067 eV
Magnetization: |M| = 7.9242 μB,  M = (+5.6033, +5.6032, +0.0008) μB
E sigma→0 (E₀):  -223724.876069 eV
--- Hubbard shell moments (per corrected site; Tr N in electrons; μ in μ_B) ---
  shell 0 (Ce): Tr N=1.1303  μ_S=(+0.6999, +0.6999, +0.0001)  μ_L=(-0.1381, -0.1308, -0.0029)  μ=(+0.5618, +0.5692, -0.0029)
  shell 1 (Ce): Tr N=1.1334  μ_S=(+0.7007, +0.7008, +0.0000)  μ_L=(-0.1354, -0.1367, -0.0051)  μ=(+0.5654, +0.5641, -0.0050)
  shell 2 (Ce): Tr N=1.1333  μ_S=(+0.7008, +0.7007, +0.0000)  μ_L=(-0.1417, -0.1345, -0.0019)  μ=(+0.5591, +0.5663, -0.0018)
  shell 3 (Ce): Tr N=1.1316  μ_S=(+0.7006, +0.7005, +0.0002)  μ_L=(-0.1367, -0.1336, -0.0050)  μ=(+0.5639, +0.5669, -0.0048)
  shell 4 (Ce): Tr N=1.1319  μ_S=(+0.7004, +0.7005, +0.0000)  μ_L=(-0.1368, -0.1344, -0.0036)  μ=(+0.5637, +0.5661, -0.0036)
  (the other shells' lines are left out)

Our DFT code, high-frequency dielectric response in HSE06, polymorph S2
The run gave no tensor, so it sets no share of exact exchange, and the final method is HSE06+D4.

On the structure relaxed in HSE06+D4, polymorph S2 (60 atoms, P1, 21.539 Å³ an atom). The gaps are between the points of a coarse k-mesh, and so are upper limits
method and order          E (eV)         gap (eV)  net moment (μB)  moments (μB)
HSE06+D4, lowest order    -223694.1842   2.117     0.0              Ce +0.95,-0.93,+0.93,-0.93,+0.93,-0.94,+0.94,-0.94
HSE06+D4, parallel spins  -223694.18311  2.116     8.0              Ce +0.95,+0.93,+0.93,+0.93,+0.93,+0.94,+0.94,+0.94

The lowest order's own cell after that relaxation, and its moments over 0.3 μB, polymorph S2
a =   7.2044   0.0012  -0.0021  (Å; length 7.204)
b =   0.0380  13.2314  -0.0398  (Å; length 13.232)
c =   0.0521   6.0121  13.5392  (Å; length 14.814)
element  fractional position   moment (μB)
Ce       0.0850 0.0236 0.6851  +0.94
Ce       0.5886 0.0333 0.8063  -0.93
Ce       0.5916 0.0078 0.0653  +0.93
Ce       0.0864 0.9718 0.4533  -0.93
Ce       0.0936 0.9776 0.2002  +0.94
Ce       0.5867 0.9508 0.3358  -0.94
Ce       0.5854 0.0036 0.5688  +0.94
Ce       0.0880 0.0428 0.9335  -0.94

Starting structure, polymorph S3, from a relaxation in r²SCAN+rVV10 that didn't meet its tolerances
atoms  volume (Å³ an atom)
60     21.644

Our DFT code, linear response in r²SCAN+U, polymorph S3, in a first state, with U in = Ce 4.0 eV, cell repeated 1×1×1
Crystal: 60 atoms, lattice volume = 1298.613 Å³
Ce (atom 52 and its equivalents): n₀ = 1.1258, χ₀ = -0.0267 eV⁻¹, χ = -0.0244 eV⁻¹, U = 3.497 eV
Ce (atom 53 and its equivalents): n₀ = 1.1297, χ₀ = -0.0276 eV⁻¹, χ = -0.0251 eV⁻¹, U = 3.567 eV
Ce (atom 54 and its equivalents): n₀ = 1.1287, χ₀ = -0.0275 eV⁻¹, χ = -0.0250 eV⁻¹, U = 3.572 eV
Ce (atom 55 and its equivalents): n₀ = 1.1312, χ₀ = -0.0276 eV⁻¹, χ = -0.0251 eV⁻¹, U = 3.582 eV
Ce (atom 56 and its equivalents): n₀ = 1.1324, χ₀ = -0.0280 eV⁻¹, χ = -0.0254 eV⁻¹, U = 3.593 eV
Ce (atom 57 and its equivalents): n₀ = 1.1328, χ₀ = -0.0272 eV⁻¹, χ = -0.0247 eV⁻¹, U = 3.604 eV
Ce (atom 58 and its equivalents): n₀ = 1.1290, χ₀ = -0.0276 eV⁻¹, χ = -0.0251 eV⁻¹, U = 3.603 eV
Ce (atom 59 and its equivalents): n₀ = 1.1343, χ₀ = -0.0276 eV⁻¹, χ = -0.0251 eV⁻¹, U = 3.636 eV

Our DFT code, linear response in r²SCAN+U, polymorph S3, in the lowest state of the search below, with U in = Ce 3.58 eV, cell repeated 1×1×1
Crystal: 60 atoms, lattice volume = 1298.613 Å³
Ce (atom 52 and its equivalents): n₀ = 1.1308, χ₀ = -0.0285 eV⁻¹, χ = -0.0258 eV⁻¹, U = 3.598 eV
Ce (atom 53 and its equivalents): n₀ = 1.1347, χ₀ = -0.0294 eV⁻¹, χ = -0.0265 eV⁻¹, U = 3.655 eV
Ce (atom 54 and its equivalents): n₀ = 1.1341, χ₀ = -0.0294 eV⁻¹, χ = -0.0266 eV⁻¹, U = 3.674 eV
Ce (atom 55 and its equivalents): n₀ = 1.1357, χ₀ = -0.0292 eV⁻¹, χ = -0.0264 eV⁻¹, U = 3.672 eV
Ce (atom 56 and its equivalents): n₀ = 1.1378, χ₀ = -0.0299 eV⁻¹, χ = -0.0269 eV⁻¹, U = 3.695 eV
Ce (atom 57 and its equivalents): n₀ = 1.1380, χ₀ = -0.0288 eV⁻¹, χ = -0.0261 eV⁻¹, U = 3.691 eV
Ce (atom 58 and its equivalents): n₀ = 1.1346, χ₀ = -0.0295 eV⁻¹, χ = -0.0266 eV⁻¹, U = 3.695 eV
Ce (atom 59 and its equivalents): n₀ = 1.1396, χ₀ = -0.0293 eV⁻¹, χ = -0.0264 eV⁻¹, U = 3.721 eV

U by element, polymorph S3. The U used comes from the state before the last search, as the mean over that element's sites, and the last column is how far it moves when recalculated in that search's lowest state
element  U used (eV)  from             change (eV)
Ce       3.58         linear response  0.1

The primitive cell to which the supercells and wavevectors below refer, and its spins, polymorph S3
a =   7.3306  -0.0134   0.0106  (Å; length 7.331)
b =   0.0720  13.2345  -0.0531  (Å; length 13.235)
c =   0.0940   5.9300  13.5455  (Å; length 14.787)
element  fractional position   moment (μB)
Ce       0.0846 0.9856 0.3183  +0.95
Ce       0.5867 0.9797 0.1963  +0.94
Ce       0.5872 0.0035 0.9401  +0.94
Ce       0.0857 0.0196 0.5589  +0.94
Ce       0.0875 0.0214 0.8064  +0.94
Ce       0.5868 0.0482 0.6718  +0.95
Ce       0.5860 0.9902 0.4422  +0.94
Ce       0.0870 0.9754 0.0682  +0.94

Collinear spin orders in r²SCAN+U, polymorph S3: the lowest 14 of 31, each against parallel spins in its own supercell (rows of the matrix on the primitive cell)
supercell    spins             above parallel (meV a primitive cell)  gap (eV)
200/010/001  dduudduuuudduudd  -1.845                                 0.78
100/010/001  uudduudd          -1.649                                 0.78
200/010/001  ududududdduudduu  -1.626                                 0.78
100/010/001  udududud          -1.620                                 0.78
100/010/002  uddduduuuuuududd  -1.351                                 0.79
100/010/002  uddduuddduuuuduu  -1.234                                 0.79
100/010/002  ddduduuduuududdu  -1.182                                 0.79
100/010/002  dddududuuuudddud  -1.163                                 0.79
100/010/001  ududdduu          -1.125                                 0.78
100/010/001  udduddud          -1.007                                 0.78
100/010/001  ududdudd          -0.994                                 0.78
110/020/001  dduudduuuudduudd  -0.976                                 0.78
100/010/001  uddddudu          -0.966                                 0.78
110/020/001  udduudduduudduud  -0.963                                 0.78

The order that is called the lowest from here on, polymorph S3
dduudduuuudduudd in 200/010/001







